# Phonons of S64 in DFT: NaLi6Cr8CuO28

Calculated with VASP (r²SCAN+rVV10) and phonopy.

## The displacements

| Run | Atom | Displacement (Å) | Energy above the undisplaced cell (meV) | Restoring force over displacement (eV/Å²) | Electronic steps |
| --- | --- | --- | --- | --- | --- |
| 1 | Li 1 | 0.0200 −0.0001 −0.0001 | 0.79 | 3.685 | 37 |
| 2 | Li 1 | −0.0001 0.0200 0.0000 | 1.17 | 3.973 | 42 |
| 3 | Li 1 | −0.0003 −0.0081 0.0183 | 0.76 | 3.197 | 43 |
| 4 | Li 2 | 0.0200 −0.0001 −0.0001 | 0.73 | 2.579 | 46 |
| 5 | Li 2 | −0.0001 0.0200 0.0000 | 0.82 | 3.784 | 33 |
| 6 | Li 2 | −0.0003 −0.0081 0.0183 | 0.56 | 3.110 | 38 |
| 7 | Li 3 | 0.0200 −0.0001 −0.0001 | 0.62 | 2.948 | 60 |
| 8 | Li 3 | −0.0001 0.0200 0.0000 | 0.42 | 2.393 | 41 |
| 9 | Li 3 | −0.0003 −0.0081 0.0183 | 0.82 | 3.787 | 17 |
| 10 | Li 4 | 0.0200 −0.0001 −0.0001 | 0.47 | 2.707 | 41 |
| 11 | Li 4 | −0.0001 0.0200 0.0000 | 0.79 | 3.637 | 21 |
| 12 | Li 4 | −0.0003 −0.0081 0.0183 | 0.80 | 2.753 | 16 |
| 13 | Li 5 | 0.0200 −0.0001 −0.0001 | 0.57 | 2.142 | 37 |
| 14 | Li 5 | −0.0001 0.0200 0.0000 | 0.78 | 3.673 | 38 |
| 15 | Li 5 | −0.0003 −0.0081 0.0183 | 0.38 | 2.040 | 24 |
| 16 | Li 6 | 0.0200 −0.0001 −0.0001 | 0.53 | 2.831 | 27 |
| 17 | Li 6 | −0.0001 0.0200 0.0000 | 0.57 | 3.235 | 42 |
| 18 | Li 6 | −0.0003 −0.0081 0.0183 | 0.67 | 3.285 | 56 |
| 19 | O 7 | 0.0200 −0.0001 −0.0001 | 1.13 | 4.700 | 39 |
| 20 | O 7 | −0.0001 0.0200 0.0000 | 6.18 | 34.401 | 36 |
| 21 | O 7 | −0.0003 −0.0081 0.0183 | 1.00 | 5.143 | 39 |
| 22 | O 8 | 0.0200 −0.0001 −0.0001 | 2.72 | 12.244 | 40 |
| 23 | O 8 | −0.0001 0.0200 0.0000 | 4.72 | 25.709 | 23 |
| 24 | O 8 | −0.0003 −0.0081 0.0183 | 6.12 | 27.989 | 37 |
| 25 | O 9 | 0.0200 −0.0001 −0.0001 | 2.96 | 14.316 | 41 |
| 26 | O 9 | −0.0001 0.0200 0.0000 | 1.40 | 6.916 | 42 |
| 27 | O 9 | −0.0003 −0.0081 0.0183 | 6.07 | 32.141 | 17 |
| 28 | O 10 | 0.0200 −0.0001 −0.0001 | 0.77 | 4.340 | 40 |
| 29 | O 10 | −0.0001 0.0200 0.0000 | 7.10 | 38.106 | 20 |
| 30 | O 10 | −0.0003 −0.0081 0.0183 | 6.06 | 28.212 | 44 |
| 31 | O 11 | 0.0200 −0.0001 −0.0001 | 7.19 | 34.985 | 39 |
| 32 | O 11 | −0.0001 0.0200 0.0000 | 1.66 | 6.437 | 22 |
| 33 | O 11 | −0.0003 −0.0081 0.0183 | 1.01 | 5.654 | 43 |
| 34 | O 12 | 0.0200 −0.0001 −0.0001 | 3.08 | 14.367 | 40 |
| 35 | O 12 | −0.0001 0.0200 0.0000 | 3.76 | 19.008 | 17 |
| 36 | O 12 | −0.0003 −0.0081 0.0183 | 1.45 | 6.891 | 20 |
| 37 | O 13 | 0.0200 −0.0001 −0.0001 | 2.65 | 12.760 | 32 |
| 38 | O 13 | −0.0001 0.0200 0.0000 | 1.34 | 6.802 | 40 |
| 39 | O 13 | −0.0003 −0.0081 0.0183 | 4.84 | 24.790 | 16 |
| 40 | O 14 | 0.0200 −0.0001 −0.0001 | 2.51 | 12.871 | 39 |
| 41 | O 14 | −0.0001 0.0200 0.0000 | 1.81 | 8.276 | 39 |
| 42 | O 14 | −0.0003 −0.0081 0.0183 | 4.85 | 23.425 | 39 |
| 43 | O 15 | 0.0200 −0.0001 −0.0001 | 2.38 | 13.090 | 50 |
| 44 | O 15 | −0.0001 0.0200 0.0000 | 4.69 | 25.321 | 23 |
| 45 | O 15 | −0.0003 −0.0081 0.0183 | 1.01 | 5.553 | 42 |
| 46 | O 16 | 0.0200 −0.0001 −0.0001 | 6.66 | 33.894 | 18 |
| 47 | O 16 | −0.0001 0.0200 0.0000 | 2.03 | 9.611 | 45 |
| 48 | O 16 | −0.0003 −0.0081 0.0183 | 1.29 | 6.575 | 20 |
| 49 | O 17 | 0.0200 −0.0001 −0.0001 | 0.93 | 4.169 | 63 |
| 50 | O 17 | −0.0001 0.0200 0.0000 | 6.61 | 33.069 | 36 |
| 51 | O 17 | −0.0003 −0.0081 0.0183 | 6.58 | 33.222 | 25 |
| 52 | O 18 | 0.0200 −0.0001 −0.0001 | 2.42 | 12.631 | 38 |
| 53 | O 18 | −0.0001 0.0200 0.0000 | 1.44 | 7.020 | 36 |
| 54 | O 18 | −0.0003 −0.0081 0.0183 | 6.81 | 32.295 | 21 |
| 55 | O 19 | 0.0200 −0.0001 −0.0001 | 3.15 | 17.076 | 39 |
| 56 | O 19 | −0.0001 0.0200 0.0000 | 4.00 | 20.038 | 21 |
| 57 | O 19 | −0.0003 −0.0081 0.0183 | 5.84 | 29.431 | 34 |
| 58 | O 20 | 0.0200 −0.0001 −0.0001 | 0.88 | 4.091 | 43 |
| 59 | O 20 | −0.0001 0.0200 0.0000 | 6.75 | 35.092 | 17 |
| 60 | O 20 | −0.0003 −0.0081 0.0183 | 1.04 | 5.203 | 55 |
| 61 | O 21 | 0.0200 −0.0001 −0.0001 | 0.72 | 4.062 | 42 |
| 62 | O 21 | −0.0001 0.0200 0.0000 | 7.10 | 32.431 | 39 |
| 63 | O 21 | −0.0003 −0.0081 0.0183 | 1.19 | 5.545 | 37 |
| 64 | O 22 | 0.0200 −0.0001 −0.0001 | 2.31 | 11.985 | 17 |
| 65 | O 22 | −0.0001 0.0200 0.0000 | 5.47 | 26.861 | 17 |
| 66 | O 22 | −0.0003 −0.0081 0.0183 | 5.40 | 26.646 | 40 |
| 67 | O 23 | 0.0200 −0.0001 −0.0001 | 2.16 | 11.356 | 43 |
| 68 | O 23 | −0.0001 0.0200 0.0000 | 1.72 | 7.974 | 26 |
| 69 | O 23 | −0.0003 −0.0081 0.0183 | 6.15 | 30.768 | 18 |
| 70 | O 24 | 0.0200 −0.0001 −0.0001 | 0.79 | 4.054 | 41 |
| 71 | O 24 | −0.0001 0.0200 0.0000 | 6.90 | 35.789 | 18 |
| 72 | O 24 | −0.0003 −0.0081 0.0183 | 6.35 | 30.614 | 50 |
| 73 | O 25 | 0.0200 −0.0001 −0.0001 | 6.80 | 34.756 | 21 |
| 74 | O 25 | −0.0001 0.0200 0.0000 | 1.49 | 8.181 | 21 |
| 75 | O 25 | −0.0003 −0.0081 0.0183 | 1.16 | 5.865 | 37 |
| 76 | O 26 | 0.0200 −0.0001 −0.0001 | 2.82 | 13.073 | 21 |
| 77 | O 26 | −0.0001 0.0200 0.0000 | 4.34 | 20.984 | 20 |
| 78 | O 26 | −0.0003 −0.0081 0.0183 | 1.71 | 8.131 | 23 |
| 79 | O 27 | 0.0200 −0.0001 −0.0001 | 3.30 | 15.674 | 23 |
| 80 | O 27 | −0.0001 0.0200 0.0000 | 1.63 | 7.230 | 40 |
| 81 | O 27 | −0.0003 −0.0081 0.0183 | 4.90 | 25.772 | 39 |
| 82 | O 28 | 0.0200 −0.0001 −0.0001 | 2.78 | 14.085 | 38 |
| 83 | O 28 | −0.0001 0.0200 0.0000 | 1.27 | 6.952 | 34 |
| 84 | O 28 | −0.0003 −0.0081 0.0183 | 5.00 | 23.775 | 38 |
| 85 | O 29 | 0.0200 −0.0001 −0.0001 | 2.52 | 11.384 | 24 |
| 86 | O 29 | −0.0001 0.0200 0.0000 | 4.78 | 23.089 | 23 |
| 87 | O 29 | −0.0003 −0.0081 0.0183 | 1.36 | 6.394 | 22 |
| 88 | O 30 | 0.0200 −0.0001 −0.0001 | 6.09 | 30.669 | 48 |
| 89 | O 30 | −0.0001 0.0200 0.0000 | 2.33 | 11.413 | 44 |
| 90 | O 30 | −0.0003 −0.0081 0.0183 | 1.11 | 6.098 | 40 |
| 91 | O 31 | 0.0200 −0.0001 −0.0001 | 0.96 | 5.124 | 38 |
| 92 | O 31 | −0.0001 0.0200 0.0000 | 5.74 | 27.530 | 40 |
| 93 | O 31 | −0.0003 −0.0081 0.0183 | 6.00 | 31.532 | 23 |
| 94 | O 32 | 0.0200 −0.0001 −0.0001 | 2.36 | 12.310 | 36 |
| 95 | O 32 | −0.0001 0.0200 0.0000 | 1.64 | 7.689 | 22 |
| 96 | O 32 | −0.0003 −0.0081 0.0183 | 6.04 | 29.650 | 39 |
| 97 | O 33 | 0.0200 −0.0001 −0.0001 | 2.58 | 13.733 | 40 |
| 98 | O 33 | −0.0001 0.0200 0.0000 | 4.87 | 23.032 | 21 |
| 99 | O 33 | −0.0003 −0.0081 0.0183 | 5.34 | 28.406 | 45 |
| 100 | O 34 | 0.0200 −0.0001 −0.0001 | 1.15 | 5.126 | 43 |
| 101 | O 34 | −0.0001 0.0200 0.0000 | 7.22 | 36.883 | 38 |
| 102 | O 34 | −0.0003 −0.0081 0.0183 | 0.97 | 4.936 | 44 |
| 103 | Na 35 | 0.0200 −0.0001 −0.0001 | 0.62 | 3.405 | 42 |
| 104 | Na 35 | −0.0001 0.0200 0.0000 | 1.51 | 5.664 | 37 |
| 105 | Na 35 | −0.0003 −0.0081 0.0183 | 0.75 | 3.910 | 38 |
| 106 | Cr 36 | 0.0200 −0.0001 −0.0001 | 9.77 | 47.838 | 48 |
| 107 | Cr 36 | −0.0001 0.0200 0.0000 | 13.55 | 68.475 | 42 |
| 108 | Cr 36 | −0.0003 −0.0081 0.0183 | 13.33 | 67.416 | 36 |
| 109 | Cr 37 | 0.0200 −0.0001 −0.0001 | 9.03 | 44.686 | 46 |
| 110 | Cr 37 | −0.0001 0.0200 0.0000 | 12.63 | 62.298 | 40 |
| 111 | Cr 37 | −0.0003 −0.0081 0.0183 | 13.20 | 66.512 | 36 |
| 112 | Cr 38 | 0.0200 −0.0001 −0.0001 | 10.05 | 49.674 | 40 |
| 113 | Cr 38 | −0.0001 0.0200 0.0000 | 12.80 | 63.844 | 17 |
| 114 | Cr 38 | −0.0003 −0.0081 0.0183 | 12.69 | 62.500 | 19 |
| 115 | Cr 39 | 0.0200 −0.0001 −0.0001 | 10.43 | 51.703 | 36 |
| 116 | Cr 39 | −0.0001 0.0200 0.0000 | 13.00 | 65.149 | 43 |
| 117 | Cr 39 | −0.0003 −0.0081 0.0183 | 13.81 | 69.133 | 17 |
| 118 | Cr 40 | 0.0200 −0.0001 −0.0001 | 9.26 | 46.658 | 37 |
| 119 | Cr 40 | −0.0001 0.0200 0.0000 | 13.80 | 67.875 | 19 |
| 120 | Cr 40 | −0.0003 −0.0081 0.0183 | 12.87 | 63.481 | 17 |
| 121 | Cr 41 | 0.0200 −0.0001 −0.0001 | 10.00 | 49.608 | 37 |
| 122 | Cr 41 | −0.0001 0.0200 0.0000 | 13.54 | 66.137 | 40 |
| 123 | Cr 41 | −0.0003 −0.0081 0.0183 | 13.25 | 66.551 | 35 |
| 124 | Cr 42 | 0.0200 −0.0001 −0.0001 | 9.83 | 48.512 | 38 |
| 125 | Cr 42 | −0.0001 0.0200 0.0000 | 12.96 | 65.731 | 39 |
| 126 | Cr 42 | −0.0003 −0.0081 0.0183 | 13.08 | 65.670 | 39 |
| 127 | Cr 43 | 0.0200 −0.0001 −0.0001 | 9.88 | 48.875 | 17 |
| 128 | Cr 43 | −0.0001 0.0200 0.0000 | 13.30 | 66.405 | 38 |
| 129 | Cr 43 | −0.0003 −0.0081 0.0183 | 12.98 | 64.612 | 36 |
| 130 | Cu 44 | 0.0200 −0.0001 −0.0001 | 1.20 | 5.649 | 40 |
| 131 | Cu 44 | −0.0001 0.0200 0.0000 | 1.81 | 9.186 | 40 |
| 132 | Cu 44 | −0.0003 −0.0081 0.0183 | 1.49 | 7.544 | 37 |
| 133 | Li 1 | −0.0200 0.0001 0.0001 | 0.70 | 3.330 | 18 |
| 134 | Li 1 | 0.0001 −0.0200 −0.0000 | 0.57 | 2.846 | 40 |
| 135 | Li 1 | 0.0003 0.0081 −0.0183 | 0.83 | 4.489 | 42 |
| 136 | Li 2 | −0.0200 0.0001 0.0001 | 0.54 | 3.399 | 53 |
| 137 | Li 2 | 0.0001 −0.0200 −0.0000 | 0.57 | 2.897 | 36 |
| 138 | Li 2 | 0.0003 0.0081 −0.0183 | 0.53 | 1.974 | 37 |
| 139 | Li 3 | −0.0200 0.0001 0.0001 | 0.80 | 3.042 | 42 |
| 140 | Li 3 | 0.0001 −0.0200 −0.0000 | 0.90 | 3.993 | 43 |
| 141 | Li 3 | 0.0003 0.0081 −0.0183 | 0.77 | 3.848 | 43 |
| 142 | Li 4 | −0.0200 0.0001 0.0001 | 1.05 | 3.337 | 19 |
| 143 | Li 4 | 0.0001 −0.0200 −0.0000 | 0.74 | 2.817 | 39 |
| 144 | Li 4 | 0.0003 0.0081 −0.0183 | 0.61 | 2.549 | 21 |
| 145 | Li 5 | −0.0200 0.0001 0.0001 | 0.67 | 4.303 | 18 |
| 146 | Li 5 | 0.0001 −0.0200 −0.0000 | 0.64 | 3.180 | 63 |
| 147 | Li 5 | 0.0003 0.0081 −0.0183 | 0.68 | 3.180 | 23 |
| 148 | Li 6 | −0.0200 0.0001 0.0001 | 0.93 | 3.978 | 34 |
| 149 | Li 6 | 0.0001 −0.0200 −0.0000 | 0.68 | 3.020 | 41 |
| 150 | Li 6 | 0.0003 0.0081 −0.0183 | 0.85 | 3.518 | 19 |
| 151 | O 7 | −0.0200 0.0001 0.0001 | 0.75 | 4.643 | 42 |
| 152 | O 7 | 0.0001 −0.0200 −0.0000 | 8.11 | 36.938 | 17 |
| 153 | O 7 | 0.0003 0.0081 −0.0183 | 1.08 | 5.159 | 42 |
| 154 | O 8 | −0.0200 0.0001 0.0001 | 2.13 | 11.896 | 19 |
| 155 | O 8 | 0.0001 −0.0200 −0.0000 | 5.30 | 24.245 | 36 |
| 156 | O 8 | 0.0003 0.0081 −0.0183 | 5.50 | 29.974 | 17 |
| 157 | O 9 | −0.0200 0.0001 0.0001 | 2.81 | 14.465 | 17 |
| 158 | O 9 | 0.0001 −0.0200 −0.0000 | 1.37 | 6.815 | 41 |
| 159 | O 9 | 0.0003 0.0081 −0.0183 | 6.39 | 29.964 | 21 |
| 160 | O 10 | −0.0200 0.0001 0.0001 | 1.01 | 4.447 | 37 |
| 161 | O 10 | 0.0001 −0.0200 −0.0000 | 7.62 | 35.208 | 43 |
| 162 | O 10 | 0.0003 0.0081 −0.0183 | 5.49 | 29.958 | 42 |
| 163 | O 11 | −0.0200 0.0001 0.0001 | 6.72 | 34.547 | 37 |
| 164 | O 11 | 0.0001 −0.0200 −0.0000 | 0.96 | 6.673 | 35 |
| 165 | O 11 | 0.0003 0.0081 −0.0183 | 1.24 | 5.580 | 48 |
| 166 | O 12 | −0.0200 0.0001 0.0001 | 2.63 | 14.153 | 23 |
| 167 | O 12 | 0.0001 −0.0200 −0.0000 | 3.96 | 19.395 | 19 |
| 168 | O 12 | 0.0003 0.0081 −0.0183 | 1.27 | 6.581 | 37 |
| 169 | O 13 | −0.0200 0.0001 0.0001 | 2.49 | 12.776 | 17 |
| 170 | O 13 | 0.0001 −0.0200 −0.0000 | 1.45 | 7.012 | 21 |
| 171 | O 13 | 0.0003 0.0081 −0.0183 | 4.87 | 23.667 | 70 |
| 172 | O 14 | −0.0200 0.0001 0.0001 | 2.58 | 12.790 | 48 |
| 173 | O 14 | 0.0001 −0.0200 −0.0000 | 1.49 | 8.104 | 70 |
| 174 | O 14 | 0.0003 0.0081 −0.0183 | 4.72 | 24.399 | 21 |
| 175 | O 15 | −0.0200 0.0001 0.0001 | 2.92 | 13.381 | 41 |
| 176 | O 15 | 0.0001 −0.0200 −0.0000 | 5.13 | 23.936 | 38 |
| 177 | O 15 | 0.0003 0.0081 −0.0183 | 1.24 | 5.579 | 15 |
| 178 | O 16 | −0.0200 0.0001 0.0001 | 6.91 | 33.843 | 17 |
| 179 | O 16 | 0.0001 −0.0200 −0.0000 | 1.81 | 9.480 | 53 |
| 180 | O 16 | 0.0003 0.0081 −0.0183 | 1.37 | 6.595 | 41 |
| 181 | O 17 | −0.0200 0.0001 0.0001 | 0.71 | 4.064 | 38 |
| 182 | O 17 | 0.0001 −0.0200 −0.0000 | 7.14 | 35.563 | 46 |
| 183 | O 17 | 0.0003 0.0081 −0.0183 | 6.25 | 30.946 | 38 |
| 184 | O 18 | −0.0200 0.0001 0.0001 | 2.62 | 12.492 | 40 |
| 185 | O 18 | 0.0001 −0.0200 −0.0000 | 1.41 | 7.200 | 5 |
| 186 | O 18 | 0.0003 0.0081 −0.0183 | 6.56 | 34.445 | 41 |
| 187 | O 19 | −0.0200 0.0001 0.0001 | 3.69 | 17.058 | 43 |
| 188 | O 19 | 0.0001 −0.0200 −0.0000 | 4.17 | 20.744 | 17 |
| 189 | O 19 | 0.0003 0.0081 −0.0183 | 5.63 | 27.798 | 24 |
| 190 | O 20 | −0.0200 0.0001 0.0001 | 0.74 | 3.964 | 48 |
| 191 | O 20 | 0.0001 −0.0200 −0.0000 | 6.82 | 32.577 | 39 |
| 192 | O 20 | 0.0003 0.0081 −0.0183 | 1.12 | 5.414 | 36 |
| 193 | O 21 | −0.0200 0.0001 0.0001 | 0.90 | 4.181 | 36 |
| 194 | O 21 | 0.0001 −0.0200 −0.0000 | 6.39 | 35.013 | 21 |
| 195 | O 21 | 0.0003 0.0081 −0.0183 | 1.03 | 5.472 | 40 |
| 196 | O 22 | −0.0200 0.0001 0.0001 | 2.47 | 11.752 | 21 |
| 197 | O 22 | 0.0001 −0.0200 −0.0000 | 5.04 | 25.540 | 42 |
| 198 | O 22 | 0.0003 0.0081 −0.0183 | 5.61 | 28.261 | 18 |
| 199 | O 23 | −0.0200 0.0001 0.0001 | 2.41 | 11.369 | 38 |
| 200 | O 23 | 0.0001 −0.0200 −0.0000 | 1.44 | 7.771 | 39 |
| 201 | O 23 | 0.0003 0.0081 −0.0183 | 5.82 | 28.802 | 17 |
| 202 | O 24 | −0.0200 0.0001 0.0001 | 0.88 | 4.268 | 37 |
| 203 | O 24 | 0.0001 −0.0200 −0.0000 | 6.95 | 33.410 | 59 |
| 204 | O 24 | 0.0003 0.0081 −0.0183 | 6.29 | 32.409 | 17 |
| 205 | O 25 | −0.0200 0.0001 0.0001 | 7.19 | 35.045 | 18 |
| 206 | O 25 | 0.0001 −0.0200 −0.0000 | 1.83 | 8.334 | 36 |
| 207 | O 25 | 0.0003 0.0081 −0.0183 | 1.21 | 5.848 | 21 |
| 208 | O 26 | −0.0200 0.0001 0.0001 | 2.36 | 12.715 | 52 |
| 209 | O 26 | 0.0001 −0.0200 −0.0000 | 4.23 | 21.761 | 36 |
| 210 | O 26 | 0.0003 0.0081 −0.0183 | 1.51 | 7.887 | 42 |
| 211 | O 27 | −0.0200 0.0001 0.0001 | 3.06 | 15.969 | 38 |
| 212 | O 27 | 0.0001 −0.0200 −0.0000 | 1.31 | 7.375 | 23 |
| 213 | O 27 | 0.0003 0.0081 −0.0183 | 5.21 | 24.632 | 43 |
| 214 | O 28 | −0.0200 0.0001 0.0001 | 2.83 | 13.886 | 40 |
| 215 | O 28 | 0.0001 −0.0200 −0.0000 | 1.45 | 6.808 | 20 |
| 216 | O 28 | 0.0003 0.0081 −0.0183 | 4.79 | 24.999 | 23 |
| 217 | O 29 | −0.0200 0.0001 0.0001 | 2.11 | 11.679 | 17 |
| 218 | O 29 | 0.0001 −0.0200 −0.0000 | 4.25 | 21.904 | 38 |
| 219 | O 29 | 0.0003 0.0081 −0.0183 | 1.24 | 6.403 | 47 |
| 220 | O 30 | −0.0200 0.0001 0.0001 | 6.26 | 30.965 | 21 |
| 221 | O 30 | 0.0001 −0.0200 −0.0000 | 2.23 | 11.278 | 21 |
| 222 | O 30 | 0.0003 0.0081 −0.0183 | 1.36 | 6.190 | 39 |
| 223 | O 31 | −0.0200 0.0001 0.0001 | 1.10 | 5.110 | 38 |
| 224 | O 31 | 0.0001 −0.0200 −0.0000 | 5.69 | 29.452 | 18 |
| 225 | O 31 | 0.0003 0.0081 −0.0183 | 6.12 | 28.931 | 18 |
| 226 | O 32 | −0.0200 0.0001 0.0001 | 2.48 | 12.259 | 41 |
| 227 | O 32 | 0.0001 −0.0200 −0.0000 | 1.51 | 7.834 | 37 |
| 228 | O 32 | 0.0003 0.0081 −0.0183 | 6.17 | 31.166 | 19 |
| 229 | O 33 | −0.0200 0.0001 0.0001 | 2.98 | 14.023 | 37 |
| 230 | O 33 | 0.0001 −0.0200 −0.0000 | 4.61 | 24.222 | 21 |
| 231 | O 33 | 0.0003 0.0081 −0.0183 | 5.73 | 26.852 | 20 |
| 232 | O 34 | −0.0200 0.0001 0.0001 | 0.88 | 4.929 | 38 |
| 233 | O 34 | 0.0001 −0.0200 −0.0000 | 7.06 | 34.312 | 19 |
| 234 | O 34 | 0.0003 0.0081 −0.0183 | 1.04 | 5.053 | 58 |
| 235 | Na 35 | −0.0200 0.0001 0.0001 | 1.16 | 3.989 | 40 |
| 236 | Na 35 | 0.0001 −0.0200 −0.0000 | 1.21 | 6.481 | 20 |
| 237 | Na 35 | 0.0003 0.0081 −0.0183 | 0.96 | 3.547 | 37 |
| 238 | Cr 36 | −0.0200 0.0001 0.0001 | 9.78 | 49.765 | 17 |
| 239 | Cr 36 | 0.0001 −0.0200 −0.0000 | 13.59 | 67.128 | 40 |
| 240 | Cr 36 | 0.0003 0.0081 −0.0183 | 13.71 | 67.632 | 17 |
| 241 | Cr 37 | −0.0200 0.0001 0.0001 | 9.18 | 46.263 | 36 |
| 242 | Cr 37 | 0.0001 −0.0200 −0.0000 | 12.68 | 64.138 | 38 |
| 243 | Cr 37 | 0.0003 0.0081 −0.0183 | 13.22 | 65.584 | 34 |
| 244 | Cr 38 | −0.0200 0.0001 0.0001 | 9.33 | 47.508 | 35 |
| 245 | Cr 38 | 0.0001 −0.0200 −0.0000 | 12.61 | 63.071 | 17 |
| 246 | Cr 38 | 0.0003 0.0081 −0.0183 | 12.65 | 63.998 | 48 |
| 247 | Cr 39 | −0.0200 0.0001 0.0001 | 9.97 | 50.227 | 37 |
| 248 | Cr 39 | 0.0001 −0.0200 −0.0000 | 13.37 | 67.277 | 45 |
| 249 | Cr 39 | 0.0003 0.0081 −0.0183 | 13.71 | 68.362 | 36 |
| 250 | Cr 40 | −0.0200 0.0001 0.0001 | 10.02 | 49.578 | 17 |
| 251 | Cr 40 | 0.0001 −0.0200 −0.0000 | 13.11 | 66.552 | 18 |
| 252 | Cr 40 | 0.0003 0.0081 −0.0183 | 12.66 | 64.123 | 38 |
| 253 | Cr 41 | −0.0200 0.0001 0.0001 | 10.24 | 51.462 | 18 |
| 254 | Cr 41 | 0.0001 −0.0200 −0.0000 | 13.43 | 68.479 | 18 |
| 255 | Cr 41 | 0.0003 0.0081 −0.0183 | 13.27 | 66.045 | 39 |
| 256 | Cr 42 | −0.0200 0.0001 0.0001 | 9.18 | 46.311 | 19 |
| 257 | Cr 42 | 0.0001 −0.0200 −0.0000 | 13.06 | 64.287 | 36 |
| 258 | Cr 42 | 0.0003 0.0081 −0.0183 | 13.45 | 66.757 | 21 |
| 259 | Cr 43 | −0.0200 0.0001 0.0001 | 9.31 | 46.852 | 40 |
| 260 | Cr 43 | 0.0001 −0.0200 −0.0000 | 13.55 | 67.829 | 22 |
| 261 | Cr 43 | 0.0003 0.0081 −0.0183 | 12.78 | 64.112 | 54 |
| 262 | Cu 44 | −0.0200 0.0001 0.0001 | 1.03 | 5.306 | 38 |
| 263 | Cu 44 | 0.0001 −0.0200 −0.0000 | 1.89 | 9.175 | 42 |
| 264 | Cu 44 | 0.0003 0.0081 −0.0183 | 1.62 | 7.938 | 18 |

## The run that the report quotes

```
DAV:  12    -0.416748125270E+03    0.52120E-04   -0.10161E-03  7728   0.354E-01    0.104E-01
DAV:  13    -0.416748096073E+03    0.29197E-04   -0.46453E-04  7384   0.286E-01    0.482E-02
DAV:  14    -0.416748104974E+03   -0.89005E-05   -0.60757E-05  7200   0.109E-01    0.355E-02
DAV:  15    -0.416748111007E+03   -0.60333E-05   -0.19607E-05  6136   0.688E-02    0.212E-02
DAV:  16    -0.416748125071E+03   -0.14064E-04   -0.23735E-05  4832   0.473E-02    0.137E-02
DAV:  17    -0.416748127257E+03   -0.21867E-05   -0.48909E-06  3896   0.291E-02    0.647E-03
DAV:  18    -0.416748127229E+03    0.28595E-07   -0.12817E-06  2720   0.232E-02
   1 F= -.41674813E+03 E0= -.41674813E+03  d E =-.134201E-20
```

```
  FREE ENERGIE OF THE ION-ELECTRON SYSTEM (eV)
  ---------------------------------------------------
  free  energy   TOTEN  =      -416.74812723 eV

  energy  without entropy=     -416.74812723  energy(sigma->0) =     -416.74812723
 POSITION                                       TOTAL-FORCE (eV/Angst)
 -----------------------------------------------------------------------------------
      2.20051      2.71353      4.87438         0.005149     -0.016817     -0.015215
      0.34800      5.59971      0.13573        -0.007718     -0.006246      0.003347
      1.30684      5.57048      4.40971        -0.016126     -0.023211      0.014428
      6.77731     -1.40906      9.02791         0.006617     -0.000319     -0.000543
      4.16720      1.47613      0.15334        -0.005524      0.004720      0.008599
      4.99708      1.48862      4.42337        -0.015747     -0.003385     -0.004330
      4.53357      1.19141      8.05609        -0.004895      0.034566      0.015906
      1.22567      2.92900      8.21203        -0.016929      0.014662     -0.012034
      1.42371      4.33024      5.96412         0.001539      0.003394     -0.000530
      2.33893     -1.26204      3.47070        -0.045749     -0.704274      0.300448
      2.69457     -0.54421      6.95648        -0.014938     -0.019549     -0.004484
      6.82916      5.44099      3.55847         0.008649      0.010582      0.005786
      6.83118      4.07020      1.23465        -0.000775      0.002147     -0.002475
      3.93488      4.41401      7.84931        -0.000134      0.000667     -0.004081
      3.99172      2.88797      5.67589         0.011891      0.021820      0.013641
      0.91755      0.77155      2.30018         0.091757     -0.123223      0.019825
      1.08350      1.29439      5.70780        -0.001002      0.002817      0.005549
      2.13176      3.97002      3.34785         0.000854      0.012386     -0.001418
      2.07818      5.23628      1.01949        -0.003007      0.018774     -0.003975
      6.73933      7.05913      1.03233         0.005059     -0.007930     -0.002773
      0.51606     -2.82654      8.17767         0.002566     -0.023025     -0.015060
      5.03635     -1.35688      8.07579         0.011785     -0.011801      0.006056
      5.13728      0.00194      5.78287         0.007719     -0.004190     -0.004722
      5.89383      2.95947      3.44979         0.000447      0.012801     -0.004883
      6.32641      3.54939      6.84206         0.013478      0.008279      0.005169
      3.17943      1.22352      3.74425        -0.204218     -0.387188     -0.266900
      3.38322      0.01163      1.40857         0.024985     -0.125444     -0.045302
      0.22398      0.14396      7.92185        -0.000757      0.003609      0.001849
      0.38592     -1.24677      5.65123        -0.004681     -0.021963     -0.023153
      4.46282      4.99682      2.26197        -0.000704      0.004049      0.006630
      4.80344      5.42554      5.53579         0.003900     -0.002390      0.002486
      5.87605     -0.12283      3.26807        -0.006279     -0.006554      0.003999
      5.94846      1.27525      0.99574        -0.000304      0.000303      0.000108
      3.17353      2.85800      1.16857        -0.001478      0.019579      0.001896
      3.29017      2.62239      9.15128         0.016320     -0.017538     -0.005458
      0.56916      4.10330      7.32611        -0.011171      0.007090      0.012974
      6.05386      4.32271      2.63221        -0.000256     -0.021375     -0.000543
      4.71417      4.09841      6.46948        -0.010841     -0.012057     -0.009159
      2.91837      4.22782      1.95192         0.006080     -0.045286     -0.004007
      4.37305     -0.15671      7.22556         0.014906     -0.008232     -0.014351
      2.49386      0.13769      2.74662         0.123917      1.360406     -0.006846
      1.05928     -0.06408      6.54923        -0.004042      0.027463      0.014795
      6.68800      0.13943      1.86691         0.022766      0.018936      0.005891
      5.94023     -1.48672      4.68355        -0.003111      0.002944      0.002860
 -----------------------------------------------------------------------------------
    total drift:                               -0.041264      0.002568      0.010575
```

## Frequencies at the wave vectors that the supercell holds, in THz

Further known sources of error: the phonons' missing dipole–dipole term.
